# A search for the easiest hydrolysis for F4-1: Rb3SrCaCdCl9

Its self-consistent runs, the preliminary ones and those for corrections included. Energies and band edges depend on the cutoff and k-points, and different programs and functionals share no zero
| Program | Functional | Cutoff (eV) | Cell | Å³/atom | k-points | Energy (eV) | Pressure (GPa) | Largest force (eV/Å) |
| --- | --- | --- | --- | --- | --- | --- | --- | --- |
| VASP | r2scan+rvv10 (spin) | 500 | Ca4Rb4Cl12 | 30.157 | 5 | −231.63741 |  | 0.0134 |
| VASP | r2scan+rvv10 | 600 | Ca4Rb4Cl12 | 29.364 | 5 | −231.71191 | 0.011 | 0.0046 |
| VASP | r2scan+rvv10 | 600 | Ca4Rb4Cl12 | 29.364 | 12 | −231.71262 | 0.067 | 0.0042 |
| VASP | r2scan+rvv10 (spin) | 500 | Rb8Cd2Cl12 | 31.852 | 4 | −280.91305 |  | 0.0363 |
| VASP | r2scan+rvv10 | 600 | Rb8Cd2Cl12 | 30.891 | 2 | −280.97588 | 0.015 | 0.0103 |
| VASP | r2scan+rvv10 | 600 | Rb8Cd2Cl12 | 30.891 | 8 | −280.98028 | 0.058 | 0.0107 |
| VASP | r2scan+rvv10 (spin) | 500 | Rb4Cd4Cl12 | 27.572 | 6 | −247.49227 |  | 0.0359 |
| VASP | r2scan+rvv10 | 600 | Rb4Cd4Cl12 | 26.546 | 5 | −247.57208 | 0.017 | 0.0162 |
| VASP | r2scan+rvv10 | 600 | Rb4Cd4Cl12 | 26.546 | 16 | −247.57321 | 0.072 | 0.0140 |
| VASP | r2scan+rvv10 (spin) | 500 | Rb4Sr8Cl20 | 28.573 | 5 | −423.48500 |  | 0.0449 |
| VASP | r2scan+rvv10 | 600 | Rb4Sr8Cl20 | 27.727 | 3 | −423.58384 | 0.006 | 0.0067 |
| VASP | r2scan+rvv10 | 600 | Rb4Sr8Cl20 | 27.727 | 11 | −423.58831 | 0.066 | 0.0060 |
| VASP | r2scan+rvv10 | 600 | O1H2 | 650.000 | 1 | −15.06426 | −0.002 | 0.0012 |
| VASP | r2scan+rvv10 | 600 | Cl1H1 | 975.000 | 1 | −10.09776 | −0.000 | 0.0006 |
| VASP | r2scan+rvv10 | 600 | Cl1H1 | 975.000 | 1 | −10.09773 | −0.000 | 0.0006 |
| VASP | r2scan+rvv10 (spin) | 500 | Ca2H2Cl2O2 | 15.895 | 10 | −72.33609 |  | 0.1432 |
| VASP | r2scan+rvv10 | 600 | Ca2H2Cl2O2 | 15.554 | 8 | −72.36507 | 0.009 | 0.0097 |
| VASP | r2scan+rvv10 | 600 | Ca2H2Cl2O2 | 15.554 | 20 | −72.36728 | −0.008 | 0.0104 |
